# The linear electro-optic effect: Sr2CdSi6Pb3O18, polymorph F1

The nominal charges in Sr2CdSi6Pb3O18 are Sr +2, Cd +2, Si +4, Pb +2 and O -2.

## Ordering F1-7 (P1)

It stands for 31% of the polymorph at 300 K. Its modes are its own, so what follows isn't averaged with other orderings.

The modes are from r²SCAN+rVV10, and the response to a field from r²SCAN, in our DFT code.

A field changes the inverse of ε∞ by r times the field, which is the linear electro-optic effect. In a field too fast for the crystal to change its shape, r has two parts. The electrons' is −4d/n⁴ along a principal axis, from the second-harmonic tensor d that was calculated with the piezoelectricity. In pm/V, with the light's pairs xx, yy, zz, yz, xz and xy as rows and the field along x, y and z as columns, it is:

```
 0.007  -0.065  -0.032
-0.034   0.024   0.120
 0.043   0.007  -0.026
 0.074   0.124   0.007
-0.033   0.072   0.041
-0.068  -0.033   0.069
```

The ions' part comes from modes that both carry a dipole p and have a Raman tensor R. A field E moves the mode by p·E/ω², which changes ε∞ by 4πR/V times that. The dipoles and tensors are those calculated for the infrared and Raman spectra. Each mode gives the following to r₄₂, the largest entry of the whole, and to its own largest entry, in pm/V:

| cm⁻¹ | Symmetry | Size of p (e/√amu) | Size of R (Å²/√amu) | To r₄₂ | Its largest |
| --- | --- | --- | --- | --- | --- |
| 42.8 | A | 0.0167 | 0.121 | -0.0021 | 0.0196 |
| 43.7 | A | 0.0402 | 0.121 | -0.0030 | 0.0506 |
| 46.8 | A | 0.0471 | 0.353 | 0.0124 | 0.1658 |
| 51.2 | A | 0.2806 | 0.114 | 0.1090 | 0.2853 |
| 51.5 | A | 0.0571 | 0.108 | -0.0183 | 0.0293 |
| 56.9 | A | 0.0745 | 0.140 | -0.0046 | 0.0553 |
| 59.5 | A | 0.1619 | 0.246 | 0.0216 | 0.2549 |
| 60.5 | A | 0.2674 | 0.140 | 0.0070 | 0.1883 |
| 63.8 | A | 0.1021 | 0.178 | -0.0133 | 0.1198 |
| 64.8 | A | 0.1630 | 0.094 | 0.0033 | 0.0879 |
| 67.7 | A | 0.1410 | 0.183 | 0.0042 | 0.1221 |
| 71.8 | A | 0.2469 | 0.301 | 0.0216 | 0.2250 |
| 73.3 | A | 0.3313 | 0.203 | 0.0381 | 0.2047 |
| 78.1 | A | 0.0453 | 0.450 | 0.0072 | 0.0983 |
| 79.3 | A | 0.2083 | 0.370 | -0.0050 | 0.2469 |
| 82.4 | A | 0.2050 | 0.134 | 0.0081 | 0.0846 |
| 83.5 | A | 0.1972 | 0.151 | -0.0084 | 0.1194 |
| 87.2 | A | 0.1168 | 0.176 | 0.0016 | 0.0421 |
| 90.9 | A | 0.2645 | 0.445 | 0.0610 | 0.2795 |
| 92.8 | A | 0.2607 | 0.518 | 0.0087 | 0.4397 |
| 97.1 | A | 0.2418 | 0.559 | -0.0676 | 0.2748 |
| 99.4 | A | 0.0893 | 0.174 | 0.0039 | 0.0243 |
| 104.1 | A | 0.2871 | 0.224 | 0.0016 | 0.1095 |
| 106.4 | A | 0.1660 | 0.739 | -0.0379 | 0.2407 |
| 108.5 | A | 0.3794 | 0.514 | 0.0313 | 0.2582 |
| 112.8 | A | 0.3122 | 0.223 | -0.0569 | 0.1352 |
| 113.4 | A | 0.4613 | 0.364 | 0.1815 | 0.2154 |
| 117.2 | A | 0.2557 | 0.366 | -0.0881 | 0.1416 |
| 120.0 | A | 0.4238 | 0.402 | 0.1330 | 0.2551 |
| 121.8 | A | 0.3114 | 0.569 | 0.0155 | 0.1892 |
| 125.0 | A | 0.3292 | 0.274 | 0.0013 | 0.1535 |
| 128.9 | A | 0.3726 | 0.460 | 0.0677 | 0.2409 |
| 132.5 | A | 0.5177 | 0.211 | -0.0391 | 0.1447 |
| 136.3 | A | 0.5662 | 0.377 | -0.0009 | 0.2801 |
| 136.8 | A | 0.1888 | 0.393 | 0.0400 | 0.0783 |
| 139.9 | A | 0.4821 | 0.137 | 0.0238 | 0.0762 |
| 140.3 | A | 0.3074 | 0.280 | -0.0083 | 0.1024 |
| 144.5 | A | 0.4271 | 0.167 | -0.0108 | 0.0803 |
| 145.4 | A | 0.3075 | 0.128 | -0.0162 | 0.0299 |
| 151.1 | A | 0.2370 | 0.329 | -0.0077 | 0.0582 |
| 155.4 | A | 0.4248 | 0.703 | -0.0430 | 0.2483 |
| 157.2 | A | 0.2958 | 0.474 | -0.0073 | 0.1017 |
| 164.8 | A | 0.3216 | 0.562 | 0.0025 | 0.1648 |
| 167.4 | A | 0.3887 | 0.340 | 0.0061 | 0.1245 |
| 168.4 | A | 0.4704 | 0.208 | -0.0164 | 0.0604 |
| 173.2 | A | 0.4162 | 0.583 | 0.0100 | 0.2386 |
| 175.1 | A | 0.5510 | 0.395 | 0.0313 | 0.1145 |
| 177.4 | A | 0.1813 | 0.350 | 0.0070 | 0.0254 |
| 182.3 | A | 0.1938 | 0.325 | 0.0068 | 0.0378 |
| 187.4 | A | 0.3369 | 0.168 | -0.0141 | 0.0313 |
| 188.9 | A | 0.3054 | 0.187 | -0.0020 | 0.0240 |
| 189.8 | A | 0.5035 | 0.601 | -0.0011 | 0.1845 |
| 193.1 | A | 0.2938 | 0.151 | 0.0038 | 0.0166 |
| 198.3 | A | 0.4442 | 0.457 | -0.0022 | 0.0923 |
| 202.3 | A | 0.1999 | 0.349 | -0.0006 | 0.0380 |
| 205.2 | A | 0.1885 | 0.382 | -0.0035 | 0.0463 |
| 208.5 | A | 0.3540 | 0.383 | -0.0022 | 0.0489 |
| 209.3 | A | 0.5287 | 0.436 | -0.0084 | 0.0998 |
| 213.6 | A | 0.1855 | 0.988 | 0.0054 | 0.1015 |
| 214.8 | A | 0.1788 | 0.382 | 0.0106 | 0.0294 |
| 222.3 | A | 0.3617 | 0.718 | 0.0001 | 0.1573 |
| 225.0 | A | 0.5102 | 0.601 | 0.0156 | 0.1281 |
| 230.0 | A | 0.2946 | 0.353 | -0.0013 | 0.0458 |
| 235.0 | A | 0.1281 | 1.134 | -0.0034 | 0.0473 |
| 238.2 | A | 0.5111 | 0.730 | 0.0022 | 0.1109 |
| 244.8 | A | 0.5264 | 0.385 | -0.0005 | 0.0752 |
| 248.2 | A | 0.3167 | 0.637 | -0.0024 | 0.0856 |
| 252.5 | A | 0.2228 | 0.347 | -0.0001 | 0.0310 |
| 266.2 | A | 0.1345 | 0.393 | -0.0014 | 0.0130 |
| 277.4 | A | 0.3914 | 0.183 | 0.0023 | 0.0150 |
| 278.1 | A | 0.1668 | 0.373 | 0.0020 | 0.0128 |
| 279.5 | A | 0.1834 | 0.356 | 0.0100 | 0.0118 |
| 282.5 | A | 0.4997 | 0.481 | -0.0139 | 0.0525 |
| 287.3 | A | 0.1015 | 0.539 | -0.0004 | 0.0106 |
| 290.2 | A | 0.3023 | 0.741 | -0.0163 | 0.0755 |
| 290.5 | A | 0.1027 | 0.949 | 0.0045 | 0.0178 |
| 295.7 | A | 0.2777 | 0.494 | 0.0092 | 0.0295 |
| 297.7 | A | 0.1808 | 0.544 | -0.0123 | 0.0149 |
| 299.8 | A | 0.4628 | 0.523 | 0.0344 | 0.0689 |
| 301.9 | A | 0.2782 | 0.529 | 0.0042 | 0.0275 |
| 305.8 | A | 0.1335 | 0.596 | -0.0034 | 0.0101 |
| 309.4 | A | 0.1854 | 0.661 | 0.0000 | 0.0197 |
| 313.8 | A | 0.4298 | 0.213 | -0.0009 | 0.0233 |
| 320.1 | A | 0.1047 | 0.160 | 0.0000 | 0.0039 |
| 322.5 | A | 0.3510 | 0.095 | 0.0002 | 0.0064 |
| 327.0 | A | 0.1495 | 0.430 | 0.0015 | 0.0084 |
| 328.1 | A | 0.1282 | 0.624 | 0.0080 | 0.0112 |
| 332.5 | A | 0.0556 | 0.780 | 0.0068 | 0.0068 |
| 345.4 | A | 0.3921 | 0.237 | -0.0039 | 0.0160 |
| 357.2 | A | 0.1927 | 0.246 | -0.0016 | 0.0064 |
| 361.5 | A | 0.0493 | 0.428 | -0.0001 | 0.0030 |
| 369.7 | A | 0.4299 | 0.360 | 0.0001 | 0.0226 |
| 371.4 | A | 0.4795 | 0.204 | 0.0080 | 0.0140 |
| 374.8 | A | 0.1854 | 0.441 | -0.0032 | 0.0103 |
| 377.8 | A | 0.2218 | 0.238 | -0.0049 | 0.0070 |
| 381.8 | A | 0.0951 | 0.563 | 0.0027 | 0.0051 |
| 383.0 | A | 0.1284 | 0.487 | 0.0006 | 0.0091 |
| 397.4 | A | 0.4551 | 0.212 | -0.0070 | 0.0185 |
| 399.4 | A | 0.4293 | 0.247 | 0.0121 | 0.0121 |
| 403.6 | A | 0.3049 | 0.172 | 0.0043 | 0.0074 |
| 417.3 | A | 0.1289 | 1.104 | -0.0118 | 0.0162 |
| 425.3 | A | 0.0925 | 0.624 | 0.0041 | 0.0083 |
| 432.5 | A | 0.0665 | 0.465 | 0.0024 | 0.0030 |
| 443.9 | A | 0.7056 | 0.163 | -0.0026 | 0.0150 |
| 446.7 | A | 0.4608 | 0.232 | -0.0026 | 0.0105 |
| 447.3 | A | 0.5631 | 0.137 | 0.0064 | 0.0065 |
| 448.8 | A | 0.1655 | 0.353 | 0.0020 | 0.0059 |
| 449.8 | A | 0.3745 | 0.412 | 0.0035 | 0.0149 |
| 451.2 | A | 0.8946 | 0.163 | -0.0058 | 0.0178 |
| 455.1 | A | 0.0760 | 0.178 | 0.0000 | 0.0014 |
| 456.1 | A | 1.2750 | 0.165 | 0.0018 | 0.0208 |
| 459.9 | A | 0.2787 | 0.391 | -0.0001 | 0.0123 |
| 462.5 | A | 0.0370 | 0.645 | 0.0012 | 0.0014 |
| 462.8 | A | 0.2392 | 0.344 | 0.0027 | 0.0090 |
| 470.8 | A | 0.2653 | 0.295 | 0.0027 | 0.0059 |
| 473.5 | A | 0.2118 | 0.708 | -0.0004 | 0.0107 |
| 479.4 | A | 0.7783 | 0.378 | -0.0022 | 0.0296 |
| 481.1 | A | 0.1949 | 0.548 | -0.0022 | 0.0096 |
| 482.2 | A | 0.2069 | 0.453 | -0.0050 | 0.0053 |
| 484.0 | A | 0.3294 | 0.198 | 0.0018 | 0.0042 |
| 487.1 | A | 0.2537 | 0.569 | 0.0014 | 0.0127 |
| 491.1 | A | 0.6410 | 0.160 | 0.0001 | 0.0081 |
| 494.8 | A | 0.1468 | 0.375 | -0.0024 | 0.0034 |
| 499.6 | A | 0.0338 | 0.300 | -0.0001 | 0.0010 |
| 502.0 | A | 0.1587 | 0.177 | 0.0002 | 0.0031 |
| 563.1 | A | 0.3280 | 0.154 | -0.0018 | 0.0023 |
| 567.4 | A | 0.1975 | 0.217 | -0.0001 | 0.0042 |
| 569.0 | A | 0.0660 | 0.592 | 0.0003 | 0.0028 |
| 576.5 | A | 0.0592 | 0.257 | 0.0000 | 0.0010 |
| 646.1 | A | 0.2688 | 3.251 | -0.0012 | 0.0532 |
| 651.0 | A | 0.5495 | 2.461 | 0.0015 | 0.0799 |
| 654.9 | A | 0.5482 | 0.646 | -0.0006 | 0.0196 |
| 660.3 | A | 0.1312 | 0.936 | -0.0002 | 0.0045 |
| 686.6 | A | 0.9282 | 0.292 | -0.0004 | 0.0106 |
| 695.6 | A | 1.0024 | 0.220 | -0.0001 | 0.0127 |
| 725.6 | A | 0.3603 | 0.833 | 0.0036 | 0.0169 |
| 727.1 | A | 1.1921 | 0.233 | -0.0013 | 0.0138 |
| 732.8 | A | 0.0568 | 0.897 | -0.0002 | 0.0013 |
| 741.2 | A | 0.4630 | 0.966 | -0.0021 | 0.0228 |
| 742.1 | A | 0.8026 | 0.536 | 0.0011 | 0.0211 |
| 747.6 | A | 0.0795 | 0.535 | 0.0003 | 0.0022 |
| 853.1 | A | 0.3793 | 0.173 | 0.0000 | 0.0021 |
| 855.2 | A | 0.2342 | 0.471 | 0.0006 | 0.0033 |
| 869.0 | A | 0.2569 | 0.139 | 0.0000 | 0.0009 |
| 871.3 | A | 0.1397 | 0.412 | 0.0001 | 0.0014 |
| 900.5 | A | 0.2145 | 0.579 | 0.0003 | 0.0033 |
| 901.9 | A | 0.7505 | 0.574 | 0.0041 | 0.0079 |
| 903.8 | A | 0.1064 | 1.271 | -0.0004 | 0.0043 |
| 908.3 | A | 0.2647 | 0.550 | 0.0004 | 0.0026 |
| 911.0 | A | 0.1956 | 1.458 | -0.0005 | 0.0075 |
| 913.5 | A | 0.1678 | 1.262 | -0.0011 | 0.0042 |
| 919.9 | A | 0.1895 | 1.064 | -0.0001 | 0.0036 |
| 924.1 | A | 0.9726 | 0.978 | 0.0012 | 0.0213 |
| 927.4 | A | 0.3631 | 1.181 | 0.0032 | 0.0109 |
| 932.4 | A | 1.2539 | 0.749 | 0.0095 | 0.0177 |
| 933.5 | A | 1.3065 | 0.555 | 0.0019 | 0.0135 |
| 934.7 | A | 0.7657 | 0.794 | 0.0003 | 0.0115 |
| 938.7 | A | 0.6799 | 0.709 | 0.0010 | 0.0081 |
| 943.9 | A | 0.2282 | 0.939 | 0.0007 | 0.0039 |
| 944.9 | A | 2.0373 | 0.973 | -0.0026 | 0.0673 |
| 947.6 | A | 0.6629 | 1.501 | -0.0002 | 0.0247 |
| 951.4 | A | 1.2963 | 1.391 | -0.0013 | 0.0387 |
| 951.5 | A | 1.4627 | 2.612 | -0.0081 | 0.1101 |
| 953.0 | A | 1.0389 | 1.431 | 0.0151 | 0.0256 |
| 955.2 | A | 0.8991 | 1.927 | -0.0002 | 0.0437 |
| 956.4 | A | 1.0292 | 0.717 | 0.0006 | 0.0143 |
| 964.6 | A | 1.1032 | 1.075 | 0.0010 | 0.0236 |
| 968.7 | A | 0.7613 | 0.779 | -0.0026 | 0.0111 |
| 975.3 | A | 0.4000 | 0.853 | 0.0000 | 0.0094 |
| 983.5 | A | 0.9557 | 1.039 | 0.0091 | 0.0165 |
| 990.3 | A | 0.9488 | 0.740 | 0.0049 | 0.0148 |
| 997.7 | A | 0.4880 | 3.705 | -0.0002 | 0.0383 |
| 1003.7 | A | 1.2198 | 0.872 | 0.0001 | 0.0250 |
| 1005.2 | A | 0.1409 | 2.695 | -0.0013 | 0.0092 |
| 1011.7 | A | 0.1683 | 1.477 | 0.0001 | 0.0058 |
| 1021.7 | A | 0.3473 | 0.684 | 0.0000 | 0.0054 |
| 1061.9 | A | 0.2122 | 0.597 | -0.0002 | 0.0029 |

Together with the electrons' part, the tensor at zero strain is:

```
 0.524   0.186  -0.264
-0.310   0.399   0.544
 0.212   0.476  -0.304
 0.182   0.603   0.278
-0.392   0.330   0.103
-0.358  -0.076   0.072
```

So r₄₂ is 0.124 from the electrons plus 0.479 from the ions, or 0.603 pm/V. The estimate for d gives an error under 0.001, an error of 0.0306 Å² in each atom's Raman slopes 0.026, the tests of the frequencies 0.002 and the error of ε∞ 0.003, which is 0.026 in quadrature. A slow field also strains the crystal, which adds a part that isn't included. The light's frequency is taken as zero.

The error bars are numerical, and rounded up. They leave out the functional's own error, which is usually the larger, and all effects of temperature.
